# Compression and biaxial strain: NaCuAgAuO2, polymorph F1 (part 1 of 2)

The nominal charges in NaCuAgAuO2 are Na +1, Cu +1, Ag +1, Au +1 and O -2.

## Compression and biaxial strain of NaCuAgAuO2, polymorph F1

The elastic constants hold for small strains. These calculations go further, to see how the crystal stiffens under pressure, which of its bonds give way, and what it would cost to hold it to a substrate.

This polymorph has several orderings, and the values are for one of them: F1-1, 24 atoms in P21/m, standing for 85% of the weight at 300 K.

### The set-up

The settings and the unstrained structure are those of the elastic constants: VASP with plane waves up to 600 eV and r²SCAN+rVV10 with a Hubbard U of 3.7 eV on Cu's d shell (fitted to HSE06's moment), in a cell of 24 atoms with a 15×7×3 k-mesh. In this calculation the cell at rest has no gap, so every cell's levels are filled by linear tetrahedra, whether or not its distortion opens one. There is no spin–orbit coupling. The spins are in the lowest collinear order that was found for this structure. Normal stresses first have the finite basis's offset taken off, which the strained cells put at 0.841 GPa, with tension positive, times the unstrained volume over the cell's own. The unstrained cell keeps a stress of 0.143 0.238 0.193 0.011 0.007 0.013 GPa, with tension positive and in the order xx, yy, zz, yz, xz, xy. All pressures, stresses and energies here are counted from the unstrained cell's. A relaxation starts from a guess in the open learned potential PET-OMat, as far as that stays near the start, and DFT takes it to forces under 10 meV/Å, or 20 after eight points. One that doesn't get there may end by repeating its best geometry. For each point the listings have VASP's last cycle, its energy in eV and its stress, and then the largest force. The stress is in kbar, in the order xx, yy, zz, xy, yz, zx, and is positive in compression, so a tenth of the mean of the first three is a pressure in GPa. The unstrained cell's last point was:

```
DAV:  14    -0.385939096135E+03   -0.64101E-08   -0.35550E-08 69060   0.269E-03
   1 F= -.38593910E+03 E0= -.38593910E+03  d E =0.000000E+00  mag=     1.5734
  in kB      -9.83111   -10.78621   -10.33285    -0.12777    -0.11491    -0.07029
```

### Under pressure

At each pressure the cell and the atoms relax to the least enthalpy, E + PV. The cell keeps its atoms and whatever symmetry it has, so a transition that needs a larger or less symmetric one would not show. Space groups are those found within 0.01 Å.

At a target of -1.50 GPa the points were:

```
point 1
DAV:  28    -0.385909928959E+03    0.16473E-07   -0.48352E-06143220   0.151E-02
   1 F= -.38590993E+03 E0= -.38590993E+03  d E =0.000000E+00  mag=     1.5669
  in kB     -23.36261   -23.90118   -22.33136    -0.16857    -0.02515    -0.06778
  largest force 27.3 meV/Å
point 2
DAV:  15    -0.385898454355E+03    0.29038E-06   -0.46953E-07 72840   0.115E-02
   1 F= -.38589845E+03 E0= -.38589845E+03  d E =0.000000E+00  mag=     1.5434
  in kB     -27.94483   -28.79747   -27.86217    -0.08777     0.03389    -0.06374
  largest force 26.0 meV/Å
point 3
DAV:  26    -0.385903100474E+03    0.10099E-05   -0.87383E-07 77805   0.220E-02
   1 F= -.38590310E+03 E0= -.38590310E+03  d E =0.000000E+00  mag=     1.4801
  in kB     -22.29155   -23.12360   -23.07231    -0.04059    -0.09877    -0.07052
  largest force 19.1 meV/Å
point 4
DAV:  13    -0.385899190665E+03    0.11964E-06   -0.11185E-06 78465   0.148E-02
   1 F= -.38589919E+03 E0= -.38589919E+03  d E =0.000000E+00  mag=     1.4490
  in kB     -21.91718   -23.13715   -22.88978    -0.13405    -0.29266    -0.07746
  largest force 27.1 meV/Å
point 5
DAV:  10    -0.385898230280E+03    0.91665E-06   -0.34866E-06108975   0.190E-02
   1 F= -.38589823E+03 E0= -.38589823E+03  d E =0.000000E+00  mag=     1.4567
  in kB     -22.83024   -23.82952   -23.44071    -0.13500    -0.14406    -0.08410
  largest force 8.6 meV/Å
point 6
DAV:  12    -0.385892936876E+03    0.10941E-05   -0.14543E-06 80115   0.227E-02
   1 F= -.38589294E+03 E0= -.38589294E+03  d E =0.000000E+00  mag=     1.4646
  in kB     -24.59356   -25.16327   -24.74179    -0.03795     0.10823     0.00804
  largest force 21.1 meV/Å
point 7
DAV:  13    -0.385894986352E+03   -0.22026E-06   -0.14282E-06 80475   0.169E-02
   1 F= -.38589499E+03 E0= -.38589499E+03  d E =0.000000E+00  mag=     1.4575
  in kB     -24.39010   -25.14433   -24.68457    -0.14155    -0.14002    -0.12830
  largest force 18.2 meV/Å
point 8
DAV:  13    -0.385890196494E+03    0.29680E-06   -0.38330E-07 71100   0.113E-02
   1 F= -.38589020E+03 E0= -.38589020E+03  d E =0.000000E+00  mag=     1.4580
  in kB     -25.87260   -26.40749   -25.74532    -0.12656    -0.06026    -0.03494
  largest force 12.1 meV/Å
point 9
DAV:  12    -0.385891966363E+03    0.42433E-07   -0.56290E-07 71130   0.167E-02
   1 F= -.38589197E+03 E0= -.38589197E+03  d E =0.000000E+00  mag=     1.4531
  in kB     -24.75512   -25.72207   -25.14879    -0.13587    -0.08128    -0.04528
  largest force 9.2 meV/Å
```

The last point's cell, positions and forces are:

```
  volume of cell :      321.80
      direct lattice vectors                 reciprocal lattice vectors
     2.827253759 -0.003025244  0.000308421     0.353699619 -0.000480349 -0.000097977
     0.008202455  6.039036706  0.003645556     0.000177398  0.165590251 -0.001935583
     0.005520130  0.220304550 18.847693007    -0.000005822 -0.000032021  0.053057267

 POSITION                                       TOTAL-FORCE (eV/Angst)
 -----------------------------------------------------------------------------------
      0.71353      1.25874     13.69125        -0.001199     -0.000016     -0.000744
      2.13163      5.76564     10.89019        -0.000325      0.001856     -0.001297
      0.70935      0.49067      7.96146         0.000325     -0.001856      0.001297
      2.12745      4.99757      5.16039         0.001199      0.000016      0.000744
      0.71658      3.84048     13.47386        -0.001259      0.001001     -0.001374
      2.12607      2.11233     10.51358        -0.000313     -0.000906      0.001166
      0.71491      4.14398      8.33807         0.000313      0.000906     -0.001166
      2.12440      2.41584      5.37779         0.001259     -0.001001      0.001374
      0.70824      0.65867      5.67416         0.001409     -0.000507      0.001998
      2.13274      5.59765     13.17749        -0.001409      0.000507     -0.001998
      0.71519      3.92139     10.75219        -0.000064      0.000620     -0.000892
      2.12578      2.33493      8.09946         0.000064     -0.000620      0.000892
      2.12865      2.54210     13.53928        -0.005244      0.002106     -0.007286
      0.71113      0.92219     10.69020        -0.000683      0.002109      0.001480
      0.71233      3.71422      5.31237         0.005244     -0.002106      0.007286
      2.12984      5.33412      8.16144         0.000683     -0.002109     -0.001480
      2.12556      5.32709      2.99608        -0.005009      0.004066      0.004091
      0.71542      0.92923     15.85556         0.005009     -0.004066     -0.004091
      2.12161      2.23129      3.10362        -0.004093      0.002704      0.007529
      0.71936      4.02503     15.74803         0.004093     -0.002704     -0.007529
      0.70704      0.78122      1.02916        -0.000256      0.000741      0.001419
      2.13394      5.47510     17.82249         0.000256     -0.000741     -0.001419
      0.71099      3.74653      1.05605         0.000145      0.000571      0.003255
      2.12999      2.50979     17.79560        -0.000145     -0.000571     -0.003255
 -----------------------------------------------------------------------------------
    total drift:                                0.000000     -0.000000      0.000000
```

At a target of 1.50 GPa the points were:

```
point 1
DAV:  35    -0.385926055276E+03   -0.88128E-06   -0.25369E-06101490   0.249E-02
   1 F= -.38592606E+03 E0= -.38592606E+03  d E =0.000000E+00  mag=     1.5828
  in kB       4.38898     3.05073     3.05794    -0.11778    -0.12721    -0.07570
  largest force 15.9 meV/Å
point 2
DAV:  12    -0.385922650538E+03    0.10250E-05   -0.15457E-06 76290   0.231E-02
   1 F= -.38592265E+03 E0= -.38592265E+03  d E =0.000000E+00  mag=     1.5851
  in kB       4.57006     3.56573     3.84600    -0.12315    -0.15843    -0.04808
  largest force 4.3 meV/Å
point 3
DAV:  12    -0.385920252336E+03   -0.19987E-06   -0.22740E-06 85260   0.224E-02
   1 F= -.38592025E+03 E0= -.38592025E+03  d E =0.000000E+00  mag=     1.5873
  in kB       5.29485     4.42126     4.88908    -0.13781    -0.07545    -0.13938
  largest force 17.9 meV/Å
point 4
DAV:   9    -0.385921600279E+03    0.74114E-06   -0.86033E-06151425   0.678E-02
   1 F= -.38592160E+03 E0= -.38592160E+03  d E =0.000000E+00  mag=     1.5868
  in kB       5.20656     4.19837     4.54283    -0.12370    -0.16816    -0.04683
  largest force 5.5 meV/Å
```

The last point's cell, positions and forces are:

```
  volume of cell :      308.68
      direct lattice vectors                 reciprocal lattice vectors
     2.817707965 -0.003287535  0.000008244     0.354897860 -0.000448006 -0.000062900
     0.007571077  5.999993640 -0.017090245     0.000194456  0.166662578 -0.001411223
     0.003431003  0.154593198 18.257615089     0.000000022  0.000156007  0.054770345

 POSITION                                       TOTAL-FORCE (eV/Angst)
 -----------------------------------------------------------------------------------
      0.70700      1.18294     13.14728         0.000119     -0.000761     -0.001437
      2.12188      5.68433     10.46501         0.000337      0.000461      0.000211
      0.70683      0.46697      7.77552        -0.000337     -0.000461     -0.000211
      2.12171      4.96836      5.09325        -0.000119      0.000761      0.001437
      0.71002      3.76233     12.91698        -0.000088      0.001149     -0.000992
      2.11698      2.08011     10.22265         0.000159      0.000795      0.000326
      0.71173      4.07119      8.01788        -0.000159     -0.000795     -0.000326
      2.11869      2.38897      5.32356         0.000088     -0.001149      0.000992
      0.70745      0.65596      5.52012        -0.001547      0.000782     -0.002409
      2.12126      5.49534     12.72041         0.001547     -0.000782      0.002409
      0.71062      3.86550     10.41506         0.000658      0.000061      0.000774
      2.11809      2.28580      7.82547        -0.000658     -0.000061     -0.000774
      2.11737      2.46226     12.97929         0.000885      0.000137     -0.005188
      0.70681      0.88503     10.34230         0.000815      0.000617      0.002738
      0.71134      3.68904      5.26125        -0.000885     -0.000137      0.005188
      2.12190      5.26627      7.89824        -0.000815     -0.000617     -0.002738
      2.12087      5.29756      2.94421        -0.002434      0.002286      0.004256
      0.70784      0.85374     15.29632         0.002434     -0.002286     -0.004256
      2.11796      2.23204      3.06399        -0.004752      0.002613      0.000530
      0.71075      3.91926     15.17654         0.004752     -0.002613     -0.000530
      0.70597      0.77963      1.01494        -0.000982     -0.000116      0.001704
      2.12274      5.37167     17.22560         0.000982      0.000116     -0.001704
      0.70961      3.72545      1.03173        -0.000812      0.000825      0.000091
      2.11910      2.42585     17.20880         0.000812     -0.000825     -0.000091
 -----------------------------------------------------------------------------------
    total drift:                                0.000000      0.000000     -0.000000
```

At a target of 4.00 GPa the points were:

```
point 1
DAV:  32    -0.385830125796E+03   -0.74175E-06   -0.54388E-07 74220   0.246E-02
   1 F= -.38583013E+03 E0= -.38583013E+03  d E =0.000000E+00  mag=     1.5851
  in kB      27.49443    26.21345    25.17093    -0.11800     0.21876    -0.06406
  largest force 25.3 meV/Å
point 2
DAV:  13    -0.385805669656E+03   -0.71117E-06   -0.11383E-06 79125   0.312E-02
   1 F= -.38580567E+03 E0= -.38580567E+03  d E =0.000000E+00  mag=     1.5836
  in kB      29.72678    28.84053    28.76466    -0.10678    -0.01977    -0.07482
  largest force 7.7 meV/Å
```

The last point's cell, positions and forces are:

```
  volume of cell :      301.11
      direct lattice vectors                 reciprocal lattice vectors
     2.809676306 -0.003333785 -0.000000929     0.355912360 -0.000442392 -0.000062425
     0.007408170  5.963872257 -0.027421212     0.000198947  0.167670854 -0.001129582
     0.003302161  0.121051934 17.969074038     0.000000322  0.000255869  0.055649447

 POSITION                                       TOTAL-FORCE (eV/Angst)
 -----------------------------------------------------------------------------------
      0.70505      1.12754     12.87986         0.000043     -0.002042     -0.001536
      2.11534      5.61822     10.26277         0.000580      0.000276      0.005636
      0.70504      0.46337      7.67888        -0.000580     -0.000276     -0.005636
      2.11534      4.95405      5.06179        -0.000043      0.002042      0.001536
      0.70805      3.70409     12.66246         0.000325      0.000288     -0.000643
      2.11061      2.05587     10.08479         0.000414      0.001583      0.001260
      0.70977      4.02572      7.85686        -0.000414     -0.001583     -0.001260
      2.11233      2.37750      5.27920        -0.000325     -0.000288      0.000643
      0.70530      0.66709      5.44343        -0.002842     -0.002068      0.006843
      2.11508      5.41450     12.49823         0.002842      0.002068     -0.006843
      0.70799      3.82380     10.22885         0.002379      0.006783      0.002004
      2.11240      2.25779      7.71280        -0.002379     -0.006783     -0.002004
      2.11139      2.40483     12.71018         0.000322     -0.002933     -0.001322
      0.70447      0.85767     10.17911         0.001174     -0.002353     -0.000305
      0.70899      3.67676      5.23147        -0.000322      0.002933      0.001322
      2.11591      5.22392      7.76254        -0.001174      0.002353      0.000305
      2.11431      5.26763      2.91986        -0.000053      0.000924      0.006762
      0.70607      0.81396     15.02179         0.000053     -0.000924     -0.006762
      2.11115      2.22921      3.03818        -0.000089     -0.001911     -0.000693
      0.70924      3.85238     14.90348         0.000089      0.001911      0.000693
      0.70371      0.77533      1.00809         0.000016     -0.002393      0.005121
      2.11668      5.30626     16.93356        -0.000016      0.002393     -0.005121
      0.70732      3.70717      1.01758        -0.000014      0.001760      0.000735
      2.11307      2.37442     16.92408         0.000014     -0.001760     -0.000735
 -----------------------------------------------------------------------------------
    total drift:                                0.000000      0.000000      0.000000
```

At a target of 7.00 GPa the points were:

```
point 1
DAV:  27    -0.385625372385E+03    0.43298E-06   -0.24398E-06 99960   0.467E-02
   1 F= -.38562537E+03 E0= -.38562537E+03  d E =0.000000E+00  mag=     1.5785
  in kB      55.21079    54.09590    51.97056    -0.08819     0.36417    -0.06304
  largest force 52.4 meV/Å
point 2
DAV:  14    -0.385568672955E+03    0.96858E-06   -0.49762E-06106890   0.321E-02
   1 F= -.38556867E+03 E0= -.38556867E+03  d E =0.000000E+00  mag=     1.5826
  in kB      59.80161    58.57680    58.55777    -0.09380    -0.11536    -0.03659
  largest force 36.1 meV/Å
point 3
DAV:  11    -0.385550868943E+03    0.14174E-06   -0.24337E-06 97560   0.305E-02
   1 F= -.38555087E+03 E0= -.38555087E+03  d E =0.000000E+00  mag=     1.5822
  in kB      59.74380    59.08669    59.73542    -0.10198    -0.26338    -0.17591
  largest force 23.1 meV/Å
point 4
DAV:  12    -0.385567007905E+03    0.14228E-06   -0.18732E-06 79800   0.267E-02
   1 F= -.38556701E+03 E0= -.38556701E+03  d E =0.000000E+00  mag=     1.5827
  in kB      59.72242    58.69065    58.74639    -0.11286    -0.10194    -0.01582
  largest force 19.8 meV/Å
point 5
DAV:  10    -0.385564786718E+03    0.42508E-06   -0.10012E-05165270   0.319E-02
   1 F= -.38556479E+03 E0= -.38556479E+03  d E =0.000000E+00  mag=     1.5800
  in kB      59.10049    58.29048    58.54424    -0.13939    -0.13271    -0.07179
  largest force 22.0 meV/Å
point 6
DAV:  11    -0.385561049925E+03    0.47864E-06   -0.14019E-06 80505   0.169E-02
   1 F= -.38556105E+03 E0= -.38556105E+03  d E =0.000000E+00  mag=     1.5814
  in kB      59.42057    58.55850    59.02582     0.03319    -0.05243    -0.04816
  largest force 10.1 meV/Å
point 7
DAV:  11    -0.385561817929E+03    0.29238E-06   -0.22276E-06 82935   0.163E-02
   1 F= -.38556182E+03 E0= -.38556182E+03  d E =0.000000E+00  mag=     1.5827
  in kB      59.78872    58.77363    59.32167    -0.22479    -0.17758    -0.12017
  largest force 6.6 meV/Å
```

The last point's cell, positions and forces are:

```
  volume of cell :      293.62
      direct lattice vectors                 reciprocal lattice vectors
     2.800230261 -0.003170102  0.000002427     0.357112965 -0.000463407 -0.000063052
     0.007679294  5.922105382 -0.031218550     0.000191157  0.168853232 -0.001021677
     0.003265033  0.107125043 17.705245173     0.000000288  0.000297728  0.056478636

 POSITION                                       TOTAL-FORCE (eV/Angst)
 -----------------------------------------------------------------------------------
      0.70372      1.09306     12.63801        -0.000543      0.003533      0.004200
      2.10888      5.56100     10.09151         0.000554     -0.004172      0.000193
      0.70230      0.46506      7.58251        -0.000554      0.004172     -0.000193
      2.10746      4.93300      5.03602         0.000543     -0.003533     -0.004200
      0.70695      3.66549     12.44266        -0.002344      0.001869      0.001431
      2.10412      2.04200      9.95010        -0.002850     -0.003177     -0.002284
      0.70706      3.98406      7.72393         0.002850      0.003177      0.002284
      2.10422      2.36057      5.23137         0.002344     -0.001869     -0.001431
      0.70200      0.67412      5.36672        -0.000733      0.003166      0.000473
      2.10918      5.35194     12.30731         0.000733     -0.003166     -0.000473
      0.70611      3.79116     10.06848         0.003225      0.004640     -0.000212
      2.10507      2.23490      7.60555        -0.003225     -0.004640      0.000212
      2.10539      2.36903     12.47743         0.000928     -0.005691     -0.003295
      0.70251      0.84231     10.02971         0.002729      0.000565      0.002120
      0.70579      3.65703      5.19660        -0.000928      0.005691      0.003295
      2.10867      5.18375      7.64431        -0.002729     -0.000565     -0.002120
      2.10757      5.22943      2.90243        -0.000200      0.000713      0.001303
      0.70360      0.79664     14.77159         0.000200     -0.000713     -0.001303
      2.10458      2.21972      3.01019        -0.001031     -0.001474     -0.000578
      0.70659      3.80634     14.66384         0.001031      0.001474      0.000578
      0.70143      0.76744      1.00335        -0.000027     -0.000173      0.001431
      2.10975      5.25862     16.67068         0.000027      0.000173     -0.001431
      0.70530      3.68599      1.00627        -0.000464      0.000237      0.000585
      2.10588      2.34007     16.66776         0.000464     -0.000237     -0.000585
 -----------------------------------------------------------------------------------
    total drift:                                0.000000      0.000000     -0.000000
```

At a target of 10.00 GPa the points were:

```
point 1
DAV:  28    -0.385340362375E+03   -0.64116E-06   -0.12274E-06 83250   0.170E-02
   1 F= -.38534036E+03 E0= -.38534036E+03  d E =0.000000E+00  mag=     1.5767
  in kB      83.29571    82.37711    79.86418    -0.05465     0.47009    -0.07171
  largest force 52.6 meV/Å
point 2
DAV:  14    -0.385241990581E+03   -0.10354E-05   -0.99574E-06145410   0.335E-02
   1 F= -.38524199E+03 E0= -.38524199E+03  d E =0.000000E+00  mag=     1.5838
  in kB      89.61720    88.90700    88.83962    -0.09938     0.10926    -0.04176
  largest force 19.1 meV/Å
point 3
DAV:  12    -0.385240486399E+03   -0.19147E-06   -0.27541E-06 92325   0.176E-02
   1 F= -.38524049E+03 E0= -.38524049E+03  d E =0.000000E+00  mag=     1.5876
  in kB      89.33083    88.35212    89.06840     0.03838    -0.07344    -0.05427
  largest force 12.7 meV/Å
point 4
DAV:  12    -0.385244911923E+03   -0.20740E-06   -0.84495E-07 74655   0.201E-02
   1 F= -.38524491E+03 E0= -.38524491E+03  d E =0.000000E+00  mag=     1.5888
  in kB      89.26086    88.17348    88.97263    -0.26652    -0.14406    -0.07814
  largest force 19.4 meV/Å
point 5
DAV:  10    -0.385245343513E+03   -0.10295E-05   -0.31933E-06101265   0.228E-02
   1 F= -.38524534E+03 E0= -.38524534E+03  d E =0.000000E+00  mag=     1.5872
  in kB      89.09771    88.14178    88.69530    -0.22155    -0.09211    -0.05737
  largest force 9.8 meV/Å
point 6
DAV:  10    -0.385247471333E+03   -0.22788E-07   -0.11726E-06 76860   0.214E-02
   1 F= -.38524747E+03 E0= -.38524747E+03  d E =0.000000E+00  mag=     1.5863
  in kB      88.95230    88.02848    88.49652    -0.20405     0.05043    -0.03001
  largest force 24.6 meV/Å
point 7
DAV:   9    -0.385244857766E+03   -0.10031E-05   -0.40550E-06105870   0.213E-02
   1 F= -.38524486E+03 E0= -.38524486E+03  d E =0.000000E+00  mag=     1.5874
  in kB      89.14001    88.19604    88.51657    -0.14725    -0.11794    -0.06906
  largest force 3.6 meV/Å
```

The last point's cell, positions and forces are:

```
  volume of cell :      287.48
      direct lattice vectors                 reciprocal lattice vectors
     2.790515650 -0.003263765  0.000287160     0.358356190 -0.000451517 -0.000099691
     0.007402730  5.882384265 -0.031899506     0.000198926  0.169993424 -0.000999564
     0.005001574  0.102968519 17.512595778    -0.000005514  0.000309653  0.057099939

 POSITION                                       TOTAL-FORCE (eV/Angst)
 -----------------------------------------------------------------------------------
      0.70260      1.07501     12.46363        -0.000004      0.000644      0.000427
      2.10248      5.51142      9.96910         0.000307      0.000230      0.000148
      0.70044      0.47067      7.51188        -0.000307     -0.000230     -0.000148
      2.10032      4.90708      5.01736         0.000004     -0.000644     -0.000427
      0.70567      3.64234     12.28543         0.000101     -0.000481     -0.000584
      2.09784      2.03216      9.84999         0.000281     -0.000025      0.000613
      0.70508      3.94993      7.63099        -0.000281      0.000025     -0.000613
      2.09725      2.33975      5.19556        -0.000101      0.000481      0.000584
      0.69968      0.67403      5.31181        -0.000006     -0.000059     -0.000149
      2.10324      5.30805     12.16917         0.000006      0.000059      0.000149
      0.70498      3.76493      9.94786         0.000286     -0.000241     -0.000514
      2.09794      2.21716      7.53312        -0.000286      0.000241      0.000514
      2.09941      2.34931     12.31196         0.001510      0.001954      0.001851
      0.70123      0.83220      9.92070         0.001544     -0.000300     -0.001911
      0.70351      3.63278      5.16903        -0.001510     -0.001954     -0.001851
      2.10169      5.14989      7.56028        -0.001544      0.000300      0.001911
      2.09816      5.18549      2.89135        -0.000070      0.000700     -0.001807
      0.70476      0.79660     14.58964         0.000070     -0.000700      0.001807
      2.09480      2.20120      2.99076        -0.001155     -0.002187     -0.002579
      0.70812      3.78089     14.49023         0.001155      0.002187      0.002579
      0.69823      0.75747      1.00037        -0.000290     -0.000428      0.001195
      2.10469      5.22462     16.48062         0.000290      0.000428     -0.001195
      0.70186      3.66173      0.99926        -0.000204     -0.000301      0.000558
      2.10106      2.32036     16.48173         0.000204      0.000301     -0.000558
 -----------------------------------------------------------------------------------
    total drift:                                0.000000     -0.000000      0.000000
```
